# Adsorption by DFT for S9: RbYbAu3

Its self-consistent runs, the preliminary ones and those for corrections included. Energies and band edges depend on the cutoff and k-points, and different programs and functionals share no zero. A gap that is reported also takes in k-points off these meshes
| Program | Functional | Cutoff (eV) | Cell | Å³/atom | k-points | Energy (eV) | Band edges on its mesh (eV) | Pressure (GPa) | Largest force (eV/Å) |
| --- | --- | --- | --- | --- | --- | --- | --- | --- | --- |
| Our DFT code | r2scan+rvv10 | 500 | Rb2Yb2Au6 | 30.275 | 21 | −113127.56224 |  | −0.110 | 0.0487 |
| Our DFT code | r2scan+rvv10 | 500 | Rb2Yb2Au6 | 30.467 | 68 | −113127.58008 |  | 0.001 | 0.0003 |
| Our DFT code | r2scan+rvv10 | 500 | Rb2Yb2Au6 | 30.466 | 178 | −113127.58785 |  | 0.002 | 0.0022 |
| Our DFT code | r2scan+rvv10 | 500 | Rb2Au6Yb2 | 51.921 | 34 | −113127.27854 |  | 0.093 | 0.0072 |
| Our DFT code | r2scan+rvv10 | 500 | Rb6Au18Yb6O1 | 50.247 | 5 | −339948.90688 |  | −0.016 | 0.2824 |
| Our DFT code | r2scan+rvv10 | 500 | Rb6Au18Yb6O1 | 50.247 | 5 | −339948.38615 |  | 0.002 | 0.2815 |
| Our DFT code | r2scan+rvv10 | 500 | Rb6Au18Yb6O1 | 50.247 | 10 | −339949.09350 |  | 0.025 | 0.2642 |
| Our DFT code | r2scan+rvv10 | 500 | Rb6Au18Yb6O1 | 50.247 | 10 | −339948.56561 |  | 0.046 | 0.2666 |
| Our DFT code | r2scan+rvv10 | 500 | Rb6Au18Yb6O1 | 50.247 | 13 | −339949.05410 |  | 0.013 | 0.2797 |
| Our DFT code | r2scan+rvv10 | 500 | Rb6Au18Yb6 | 51.921 | 13 | −339381.86557 |  | 0.082 | 0.0186 |
| Our DFT code | r2scan+rvv10 | 500 | Rb6Au18Yb6O1H1 | 48.676 | 5 | −339966.96906 |  | −0.029 | 0.1704 |
| Our DFT code | r2scan+rvv10 | 500 | Rb6Au18Yb6O1H1 | 48.676 | 5 | −339966.67683 |  | −0.022 | 0.1317 |
| Our DFT code | r2scan+rvv10 | 500 | Rb6Au18Yb6O1H1 | 48.676 | 10 | −339967.20084 |  | 0.004 | 0.1777 |
| Our DFT code | r2scan+rvv10 | 500 | Rb6Au18Yb6O1H1 | 48.676 | 10 | −339966.91057 |  | 0.011 | 0.1384 |
| Our DFT code | r2scan+rvv10 | 500 | Rb6Au18Yb6O1H1 | 48.676 | 13 | −339967.09667 |  | −0.007 | 0.1740 |
| Our DFT code | r2scan+rvv10 | 500 | Rb6Au18Yb6 | 51.921 | 10 | −339382.02849 |  | 0.120 | 0.0172 |
| Our DFT code | r2scan+rvv10 | 500 | Rb6Au18Yb6 | 51.921 | 10 | −339382.02854 |  | 0.104 | 0.0166 |
| Our DFT code | r2scan+rvv10 | 500 | O1H2 | 650.000 | 1 | −599.93122 | −7.5152 −0.2824 | −0.000 | 0.0027 |
| Our DFT code | r2scan+rvv10 | 500 | H2 | 975.000 | 1 | −31.80139 | −10.7587 0.1264 | 0.000 | 0.0089 |

Further known sources of error: the slab's atoms that were held still.
